# A search for the first reaction for F1-1: CrGaS3O12

Its self-consistent runs, the preliminary ones and those for corrections included. Energies and band edges depend on the cutoff and k-points, and different programs and functionals share no zero
| Program | Functional | Cutoff (eV) | Cell | Å³/atom | k-points | Energy (eV) | Pressure (GPa) | Largest force (eV/Å) |
| --- | --- | --- | --- | --- | --- | --- | --- | --- |
| VASP | r2scan+rvv10 (spin) | 500 | S2O4 | 20.294 | 12 | −45.03893 |  | 0.1771 |
| VASP | r2scan+rvv10 | 600 | S2O4 | 16.910 | 12 | −45.15052 | −0.044 | 0.0152 |
| VASP | r2scan+rvv10 | 600 | S2O4 | 16.911 | 12 | −45.15011 | 0.001 | 0.0002 |
| VASP | r2scan+rvv10 | 600 | S2O4 | 16.911 | 42 | −45.15017 | −0.020 | 0.0004 |
| VASP | r2scan+rvv10 (spin) | 500 | Cr4S4O20 | 11.253 | 8 | −260.35743 |  | 0.3457 |
| VASP | r2scan+rvv10 (spin) | 600 | Cr4S4O20 | 10.891 | 8 | −260.70029 | 0.052 | 0.0203 |
| VASP | r2scan+rvv10 (spin) | 600 | Cr4S4O20 | 10.891 | 35 | −260.57648 | 0.121 | 0.0376 |
| VASP | r2scan+rvv10 | 500 | Cr4S4O20 | 10.891 | 16 | −255.51256 |  | 0.3279 |
| VASP | r2scan+rvv10 (spin) | 500 | Cr4S4O20 | 10.891 | 16 | −260.32650 |  | 0.1121 |
| VASP | r2scan+rvv10 (spin) | 500 | Cr4S4O20 | 10.891 | 16 | −259.05680 |  | 0.3895 |
| VASP | r2scan+rvv10 (spin) | 500 | Cr4S4O20 | 10.891 | 16 | −260.33361 |  | 0.1230 |
| VASP | r2scan+rvv10 (spin) | 500 | Cr4S4O20 | 10.891 | 16 | −259.04476 |  | 0.3866 |
| VASP | r2scan+rvv10 (spin) | 500 | Cr4S4O20 | 12.428 | 12 | −257.30930 |  | 2.2167 |
| VASP | r2scan+rvv10 (spin) | 500 | Cr4S4O20 | 12.428 | 12 | −255.87574 |  | 2.1833 |
| VASP | r2scan+rvv10 (spin) | 500 | Cr4S4O20 | 12.428 | 12 | −257.30831 |  | 2.2150 |
| VASP | r2scan+rvv10 (spin) | 600 | Cr4S4O20 | 10.891 | 20 | −260.56756 | 0.115 | 0.0754 |
| VASP | r2scan+rvv10 (spin) | 500 | Al10O16 | 9.125 | 8 | −240.58110 |  | 0.3450 |
| VASP | r2scan+rvv10 (spin) | 600 | Al10O16 | 9.067 | 8 | −240.60409 | 0.069 | 0.0064 |
| VASP | r2scan+rvv10 | 500 | Al10O16 | 9.067 | 10 | −240.20850 |  | 0.4607 |
| VASP | r2scan+rvv10 (spin) | 500 | Al10O16 | 9.067 | 10 | −240.61186 |  | 0.0063 |
| VASP | r2scan+rvv10 (spin) | 500 | Al10O16 | 9.067 | 10 | −240.59540 |  | 0.0713 |
| VASP | r2scan+rvv10 (spin) | 500 | Al10O16 | 9.067 | 18 | −240.40103 |  | 0.2468 |
| VASP | r2scan+rvv10 (spin) | 600 | Al10O16 | 9.067 | 24 | −240.60616 | 0.078 | 0.0062 |
| VASP | r2scan+rvv10 (spin) | 500 | Al4O6 | 8.514 | 13 | −95.09788 |  | 0.0292 |
| VASP | r2scan+rvv10 | 600 | Al4O6 | 8.441 | 10 | −95.10422 | 0.030 | 0.0027 |
| VASP | r2scan+rvv10 | 600 | Al4O6 | 8.441 | 32 | −95.10554 | 0.064 | 0.0028 |
| VASP | r2scan+rvv10 (spin) | 500 | Al4O6 | 9.364 | 20 | −94.79500 |  | 0.0631 |
| VASP | r2scan+rvv10 | 600 | Al4O6 | 9.300 | 13 | −94.79479 | 0.026 | 0.0050 |
| VASP | r2scan+rvv10 | 600 | Al4O6 | 9.300 | 69 | −94.79678 | 0.013 | 0.0050 |
| VASP | r2scan+rvv10 (spin) | 500 | Al16O24 | 8.998 | 8 | −379.15759 |  | 0.0680 |
| VASP | r2scan+rvv10 | 600 | Al16O24 | 8.921 | 6 | −379.18509 | −0.019 | 0.0153 |
| VASP | r2scan+rvv10 | 600 | Al16O24 | 8.921 | 18 | −379.18873 | 0.033 | 0.0154 |
| VASP | r2scan+rvv10 (spin) | 500 | Cr4O6 | 9.773 | 13 | −125.14555 |  | 0.0436 |
| VASP | r2scan+rvv10 (spin) | 600 | Cr4O6 | 9.686 | 10 | −125.20748 | 0.102 | 0.0005 |
| VASP | r2scan+rvv10 | 500 | Cr4O6 | 9.686 | 13 | −117.00098 |  | 1.2994 |
| VASP | r2scan+rvv10 (spin) | 500 | Cr4O6 | 9.686 | 13 | −125.14691 |  | 0.0029 |
| VASP | r2scan+rvv10 (spin) | 500 | Cr4O6 | 9.686 | 13 | −125.13954 |  | 0.4577 |
| VASP | r2scan+rvv10 (spin) | 500 | Cr4O6 | 9.686 | 13 | −125.25606 |  | 0.2017 |
| VASP | r2scan+rvv10 (spin) | 500 | Cr4O6 | 9.686 | 13 | −125.39213 |  | 0.3998 |
| VASP | r2scan+rvv10 (spin) | 500 | Cr8O12 | 9.686 | 16 | −250.62409 |  | 0.5019 |
| VASP | r2scan+rvv10 (spin) | 600 | Cr4O6 | 9.569 | 10 | −125.51719 | 0.011 | 0.0075 |
| VASP | r2scan+rvv10 (spin) | 600 | Cr8O12 | 9.587 | 8 | −250.88161 | 0.011 | 0.0080 |
| VASP | r2scan+rvv10 (spin) | 500 | Ga4O6 | 10.505 | 20 | −99.73095 |  | 0.1002 |
| VASP | r2scan+rvv10 | 600 | Ga4O6 | 10.472 | 13 | −99.74657 | 0.013 | 0.0108 |
| VASP | r2scan+rvv10 | 600 | Ga4O6 | 10.472 | 58 | −99.75149 | 0.035 | 0.0108 |
